# A comparison of methods: Ca3Sc2Cr2S3F18

The nominal charges in Ca3Sc2Cr2S3F18 are Ca +2, Sc +3, Cr +6, S -2 and F -1.

VASP's OUTCAR for polymorph F1, relaxed in r2SCAN+D3(BJ)
  FREE ENERGIE OF THE ION-ELECTRON SYSTEM (eV)
  ---------------------------------------------------
  free  energy   TOTEN  =      -549.38984989 eV
  energy  without entropy=     -549.38984989  energy(sigma->0) =     -549.38984989
 Edisp (eV)   -3.57751
  in kB      -6.35526    -6.43497    -6.40483    -0.02604    -0.04671    -0.02668
  external pressure =       -6.40 kB  Pullay stress =        0.00 kB
 VOLUME and BASIS-vectors are now :
 -----------------------------------------------------------------------------
  energy-cutoff  :      600.00
  volume of cell :      814.20
      direct lattice vectors                 reciprocal lattice vectors
     6.432338269  0.001528559 -0.000169932     0.155466403 -0.010378547 -0.019816355
     0.746296477 11.185697314 -0.003393899    -0.000021851  0.089394360 -0.022997393
     1.636666002  2.911383196 11.315433721     0.000002328  0.000026657  0.088367676
  length of vectors
     6.432338453 11.210566192 11.798045093     0.157067517  0.092305104  0.088367680

VASP's OUTCAR for polymorph F1, relaxed in r2SCAN+D4
  FREE ENERGIE OF THE ION-ELECTRON SYSTEM (eV)
  ---------------------------------------------------
  free  energy   TOTEN  =      -548.88235517 eV
  energy  without entropy=     -548.88235517  energy(sigma->0) =     -548.88235517
  Edisp (eV):   -3.05532
  in kB      -8.64631    -8.57073    -8.58220    -0.07899     0.06538     0.10279
  external pressure =       -8.60 kB  Pullay stress =        0.00 kB
 VOLUME and BASIS-vectors are now :
 -----------------------------------------------------------------------------
  energy-cutoff  :      600.00
  volume of cell :      819.75
      direct lattice vectors                 reciprocal lattice vectors
     6.442653791  0.004409117 -0.002818907     0.155214059 -0.010428272 -0.019699848
     0.752493896 11.212677590 -0.006660956    -0.000071053  0.089175922 -0.022909490
     1.635932103  2.916059855 11.345782565     0.000038522  0.000049763  0.088120133
  length of vectors
     6.442655916 11.237901502 11.828206159     0.156806368  0.092071684  0.088120155

VASP's OUTCAR for polymorph F1, relaxed in r2SCAN+rVV10
  FREE ENERGIE OF THE ION-ELECTRON SYSTEM (eV)
  ---------------------------------------------------
  free  energy   TOTEN  =      -531.30766134 eV
  energy  without entropy=     -531.30766134  energy(sigma->0) =     -531.30766134
  in kB      -5.32140    -5.29506    -5.24001     0.00366     0.04257     0.01415
  external pressure =       -5.29 kB  Pullay stress =        0.00 kB
 VOLUME and BASIS-vectors are now :
 -----------------------------------------------------------------------------
  energy-cutoff  :      600.00
  volume of cell :      809.99
      direct lattice vectors                 reciprocal lattice vectors
     6.422276975 -0.009127364  0.000149761     0.155693466 -0.010562982 -0.019847449
     0.758334963 11.157365852  0.010718919     0.000127933  0.089640258 -0.022966123
     1.637565837  2.894190235 11.305585223    -0.000002184 -0.000084849  0.088473894
  length of vectors
     6.422283463 11.183112248 11.784490495     0.157308465  0.092535588  0.088473934

VASP's OUTCAR for polymorph F2, relaxed in r2SCAN+D3(BJ)
  FREE ENERGIE OF THE ION-ELECTRON SYSTEM (eV)
  ---------------------------------------------------
  free  energy   TOTEN  =      -549.07064129 eV
  energy  without entropy=     -549.07064129  energy(sigma->0) =     -549.07064129
 Edisp (eV)   -3.64150
  in kB      -5.54515    -5.86862    -6.06152    -0.05100    -0.09768    -0.01622
  external pressure =       -5.83 kB  Pullay stress =        0.00 kB
 VOLUME and BASIS-vectors are now :
 -----------------------------------------------------------------------------
  energy-cutoff  :      600.00
  volume of cell :      800.62
      direct lattice vectors                 reciprocal lattice vectors
     6.161511925  0.003252515  0.003759777     0.162321569 -0.021437433 -0.020362281
     1.482879306 11.215491960  0.013355010    -0.000038561  0.089184102 -0.013957474
     1.693481172  1.814519464 11.589559973    -0.000052614 -0.000095815  0.086307242
  length of vectors
     6.161513930 11.313106085 11.852352498     0.164992357  0.090269689  0.086307311

VASP's OUTCAR for polymorph F2, relaxed in r2SCAN+D4
  FREE ENERGIE OF THE ION-ELECTRON SYSTEM (eV)
  ---------------------------------------------------
  free  energy   TOTEN  =      -548.47344265 eV
  energy  without entropy=     -548.47344265  energy(sigma->0) =     -548.47344265
  Edisp (eV):   -3.03700
  in kB      -5.09328    -5.40681    -5.62173    -0.08978    -0.08224    -0.02661
  external pressure =       -5.37 kB  Pullay stress =        0.00 kB
 VOLUME and BASIS-vectors are now :
 -----------------------------------------------------------------------------
  energy-cutoff  :      600.00
  volume of cell :      802.16
      direct lattice vectors                 reciprocal lattice vectors
     6.165235904  0.003834426  0.002542837     0.162221509 -0.021434635 -0.020324470
     1.484831599 11.226094647  0.012024034    -0.000049664  0.089099677 -0.013943863
     1.692378911  1.815284238 11.593429043    -0.000035529 -0.000087708  0.086274677
  length of vectors
     6.165237621 11.323871709 11.856095488     0.164888889  0.090184179  0.086274729

VASP's OUTCAR for polymorph F2, relaxed in r2SCAN+rVV10
  FREE ENERGIE OF THE ION-ELECTRON SYSTEM (eV)
  ---------------------------------------------------
  free  energy   TOTEN  =      -530.99676531 eV
  energy  without entropy=     -530.99676531  energy(sigma->0) =     -530.99676531
  in kB      -6.16889    -6.52000    -6.96261    -0.16923    -0.03014    -0.08814
  external pressure =       -6.55 kB  Pullay stress =        0.00 kB
 VOLUME and BASIS-vectors are now :
 -----------------------------------------------------------------------------
  energy-cutoff  :      600.00
  volume of cell :      796.97
      direct lattice vectors                 reciprocal lattice vectors
     6.148797930 -0.001678375 -0.001401600     0.162622920 -0.021489590 -0.020303895
     1.476960271 11.196214545 -0.020413434     0.000021174  0.089287527 -0.014031015
     1.685108695  1.818145775 11.572463914     0.000019733  0.000154897  0.086384812
  length of vectors
     6.148798319 11.293230206 11.834997525     0.165288429  0.090383252  0.086384953

VASP's OUTCAR for CaF2, relaxed in r2SCAN+D3(BJ)
  FREE ENERGIE OF THE ION-ELECTRON SYSTEM (eV)
  ---------------------------------------------------
  free  energy   TOTEN  =       -31.16308939 eV
  energy  without entropy=      -31.16308939  energy(sigma->0) =      -31.16308939
 Edisp (eV)   -0.22923
  in kB      -2.99122    -2.99122    -2.99122     0.00000    -0.00000     0.00000
  external pressure =       -2.99 kB  Pullay stress =        0.00 kB
 VOLUME and BASIS-vectors are now :
 -----------------------------------------------------------------------------
  energy-cutoff  :      600.00
  volume of cell :       39.71
      direct lattice vectors                 reciprocal lattice vectors
     0.000000000  2.707904707  2.707904707    -0.184644607  0.184644607  0.184644607
     2.707904707  0.000000000  2.707904707     0.184644607 -0.184644607  0.184644607
     2.707904707  2.707904707  0.000000000     0.184644607  0.184644607 -0.184644607
  length of vectors
     3.829555562  3.829555562  3.829555562     0.319813840  0.319813840  0.319813840

VASP's OUTCAR for CaF2, relaxed in r2SCAN+D4
  FREE ENERGIE OF THE ION-ELECTRON SYSTEM (eV)
  ---------------------------------------------------
  free  energy   TOTEN  =       -31.05876256 eV
  energy  without entropy=      -31.05876256  energy(sigma->0) =      -31.05876256
  Edisp (eV):   -0.12405
  in kB      -2.83503    -2.83503    -2.83503     0.00000    -0.00000     0.00000
  external pressure =       -2.84 kB  Pullay stress =        0.00 kB
 VOLUME and BASIS-vectors are now :
 -----------------------------------------------------------------------------
  energy-cutoff  :      600.00
  volume of cell :       39.89
      direct lattice vectors                 reciprocal lattice vectors
    -0.000000000  2.711981063  2.711981063    -0.184367069  0.184367069  0.184367069
     2.711981063  0.000000000  2.711981063     0.184367069 -0.184367069  0.184367069
     2.711981063  2.711981063  0.000000000     0.184367069  0.184367069 -0.184367069
  length of vectors
     3.835320400  3.835320400  3.835320400     0.319333131  0.319333131  0.319333131

VASP's OUTCAR for CaF2, relaxed in r2SCAN+rVV10
  FREE ENERGIE OF THE ION-ELECTRON SYSTEM (eV)
  ---------------------------------------------------
  free  energy   TOTEN  =       -30.17702335 eV
  energy  without entropy=      -30.17702335  energy(sigma->0) =      -30.17702335
  in kB      -3.32866    -3.32866    -3.32866     0.00000     0.00000     0.00000
  external pressure =       -3.33 kB  Pullay stress =        0.00 kB
 VOLUME and BASIS-vectors are now :
 -----------------------------------------------------------------------------
  energy-cutoff  :      600.00
  volume of cell :       39.66
      direct lattice vectors                 reciprocal lattice vectors
    -0.000000000  2.706779315  2.706779315    -0.184721376  0.184721376  0.184721376
     2.706779315 -0.000000000  2.706779315     0.184721376 -0.184721376  0.184721376
     2.706779315  2.706779315 -0.000000000     0.184721376  0.184721376 -0.184721376
  length of vectors
     3.827964018  3.827964018  3.827964018     0.319946809  0.319946809  0.319946809

VASP's OUTCAR for ScCrF6, relaxed in r2SCAN+D3(BJ)
  FREE ENERGIE OF THE ION-ELECTRON SYSTEM (eV)
  ---------------------------------------------------
  free  energy   TOTEN  =       -79.22327911 eV
  energy  without entropy=      -79.22327911  energy(sigma->0) =      -79.22327911
 Edisp (eV)   -0.40815
  in kB      -9.31176    -9.31176    -8.63121     0.00172    -0.00000    -0.00000
  external pressure =       -9.08 kB  Pullay stress =        0.00 kB
 VOLUME and BASIS-vectors are now :
 -----------------------------------------------------------------------------
  energy-cutoff  :      600.00
  volume of cell :      103.53
      direct lattice vectors                 reciprocal lattice vectors
    -5.123572256  0.000000000 -0.000000000    -0.195176324 -0.112685103  0.146397321
     2.561786128 -4.437143732  0.000000000    -0.000000000 -0.225370207  0.073198661
     2.561786128  1.479047911  4.553817379    -0.000000000  0.000000000  0.219595982
  length of vectors
     5.123572256  5.123572256  5.430247104     0.268745057  0.236959435  0.219595982

VASP's OUTCAR for ScCrF6, relaxed in r2SCAN+D4
  FREE ENERGIE OF THE ION-ELECTRON SYSTEM (eV)
  ---------------------------------------------------
  free  energy   TOTEN  =       -79.23263723 eV
  energy  without entropy=      -79.23263723  energy(sigma->0) =      -79.23263723
  Edisp (eV):   -0.41705
  in kB      -9.36274    -9.36274    -8.65909     0.00181    -0.00000    -0.00000
  external pressure =       -9.13 kB  Pullay stress =        0.00 kB
 VOLUME and BASIS-vectors are now :
 -----------------------------------------------------------------------------
  energy-cutoff  :      600.00
  volume of cell :      103.68
      direct lattice vectors                 reciprocal lattice vectors
    -5.127943887  0.000000000 -0.000000000    -0.195009934 -0.112589038  0.146427919
     2.563971944 -4.440929676  0.000000000    -0.000000000 -0.225178076  0.073213959
     2.563971944  1.480309892  4.552865827    -0.000000000 -0.000000000  0.219641878
  length of vectors
     5.127943887  5.127943887  5.430824683     0.268600635  0.236781439  0.219641878

VASP's OUTCAR for ScCrF6, relaxed in r2SCAN+rVV10
  FREE ENERGIE OF THE ION-ELECTRON SYSTEM (eV)
  ---------------------------------------------------
  free  energy   TOTEN  =       -76.59251345 eV
  energy  without entropy=      -76.59251345  energy(sigma->0) =      -76.59251345
  in kB      -7.67881    -7.67881    -8.11951    -0.00000    -0.00000     0.00000
  external pressure =       -7.83 kB  Pullay stress =        0.00 kB
 VOLUME and BASIS-vectors are now :
 -----------------------------------------------------------------------------
  energy-cutoff  :      600.00
  volume of cell :      100.74
      direct lattice vectors                 reciprocal lattice vectors
    -2.521868610  4.368004562 -0.000000000    -0.198265682  0.114468745  0.072896366
     2.521868610  4.368004562 -0.000000000     0.198265682  0.114468745  0.072896366
    -0.000000000  2.912003042 -4.572701645    -0.000000000 -0.000000000 -0.218689098
  length of vectors
     5.043737220  5.043737220  5.421195629     0.240262886  0.240262886  0.218689098

VASP's OUTCAR for S (Fddd), relaxed in r2SCAN+D3(BJ)
  FREE ENERGIE OF THE ION-ELECTRON SYSTEM (eV)
  ---------------------------------------------------
  free  energy   TOTEN  =      -259.44413834 eV
  energy  without entropy=     -259.44413834  energy(sigma->0) =     -259.44413834
 Edisp (eV)   -3.59825
  in kB      -0.49139    -0.26553    -0.80747     0.00000     0.00000     0.00000
  external pressure =       -0.52 kB  Pullay stress =        0.00 kB
 VOLUME and BASIS-vectors are now :
 -----------------------------------------------------------------------------
  energy-cutoff  :      600.00
  volume of cell :      813.22
      direct lattice vectors                 reciprocal lattice vectors
     5.207130587  6.342426831 -0.000000000     0.096022174  0.078834177 -0.040611091
    -5.207130587  6.342426831  0.000000000    -0.096022174  0.078834177  0.040611091
     5.207130587 -0.000000000 12.311907603     0.000000000  0.000000000  0.081222182
  length of vectors
     8.206131065  8.206131065 13.367770112     0.130707100  0.130707100  0.081222182

VASP's OUTCAR for S (Fddd), relaxed in r2SCAN+D4
  FREE ENERGIE OF THE ION-ELECTRON SYSTEM (eV)
  ---------------------------------------------------
  free  energy   TOTEN  =      -259.07158611 eV
  energy  without entropy=     -259.07158611  energy(sigma->0) =     -259.07158611
  Edisp (eV):   -3.18819
  in kB      -0.38139    -0.25237    -0.75515     0.00000    -0.00000     0.00000
  external pressure =       -0.46 kB  Pullay stress =        0.00 kB
 VOLUME and BASIS-vectors are now :
 -----------------------------------------------------------------------------
  energy-cutoff  :      600.00
  volume of cell :      822.75
      direct lattice vectors                 reciprocal lattice vectors
     5.232496848  6.370187297 -0.000000000     0.095556675  0.078490628 -0.040512793
    -5.232496848  6.370187297  0.000000000    -0.095556675  0.078490628  0.040512793
     5.232496848 -0.000000000 12.341780463     0.000000000  0.000000000  0.081025586
  length of vectors
     8.243683004  8.243683004 13.405169460     0.130127411  0.130127411  0.081025586

VASP's OUTCAR for S (Fddd), relaxed in r2SCAN+rVV10
  FREE ENERGIE OF THE ION-ELECTRON SYSTEM (eV)
  ---------------------------------------------------
  free  energy   TOTEN  =      -250.41130047 eV
  energy  without entropy=     -250.41130047  energy(sigma->0) =     -250.41130047
  in kB       0.04950     0.15729     0.43950     0.00000    -0.00000    -0.00000
  external pressure =        0.22 kB  Pullay stress =        0.00 kB
 VOLUME and BASIS-vectors are now :
 -----------------------------------------------------------------------------
  energy-cutoff  :      600.00
  volume of cell :      801.61
      direct lattice vectors                 reciprocal lattice vectors
     5.171953982  6.359921084 -0.000000000     0.096675261  0.078617328 -0.041033877
    -5.171953982  6.359921084 -0.000000000    -0.096675261  0.078617328  0.041033877
     5.171953982 -0.000000000 12.185053840    -0.000000000  0.000000000  0.082067754
  length of vectors
     8.197420581  8.197420581 13.237244618     0.131189059  0.131189059  0.082067754

VASP's OUTCAR for ScF3, relaxed in r2SCAN+D3(BJ)
  FREE ENERGIE OF THE ION-ELECTRON SYSTEM (eV)
  ---------------------------------------------------
  free  energy   TOTEN  =       -80.83622995 eV
  energy  without entropy=      -80.83622995  energy(sigma->0) =      -80.83622995
 Edisp (eV)   -0.40538
  in kB      -7.37316    -7.37316    -6.86536     0.00000    -0.00000     0.00000
  external pressure =       -7.20 kB  Pullay stress =        0.00 kB
 VOLUME and BASIS-vectors are now :
 -----------------------------------------------------------------------------
  energy-cutoff  :      600.00
  volume of cell :      119.27
      direct lattice vectors                 reciprocal lattice vectors
    -2.716436767  4.705006496  0.000000000    -0.184064656  0.106269779  0.071438535
     2.716436767  4.705006496  0.000000000     0.184064656  0.106269779 -0.142877070
    -2.716436767 -1.568335499 -4.666015817    -0.000000000  0.000000000 -0.214315604
  length of vectors
     5.432873534  5.432873534  5.622313451     0.224224280  0.256099435  0.214315604

VASP's OUTCAR for ScF3, relaxed in r2SCAN+D4
  FREE ENERGIE OF THE ION-ELECTRON SYSTEM (eV)
  ---------------------------------------------------
  free  energy   TOTEN  =       -80.79389451 eV
  energy  without entropy=      -80.79389451  energy(sigma->0) =      -80.79389451
  Edisp (eV):   -0.35751
  in kB      -8.64059    -8.64059    -7.11657    -0.00000     0.00000    -0.00000
  external pressure =       -8.13 kB  Pullay stress =        0.00 kB
 VOLUME and BASIS-vectors are now :
 -----------------------------------------------------------------------------
  energy-cutoff  :      600.00
  volume of cell :      121.49
      direct lattice vectors                 reciprocal lattice vectors
    -2.745895237  4.756030062 -0.000000000    -0.182089977  0.105129697 -0.143321807
     2.745895237  4.756030062 -0.000000000     0.182089977  0.105129697  0.071660903
     2.745895237 -1.585343354 -4.651536861     0.000000000 -0.000000000 -0.214982710
  length of vectors
     5.491790474  5.491790474  5.629391563     0.254460514  0.222135765  0.214982710

VASP's OUTCAR for ScF3, relaxed in r2SCAN+rVV10
  FREE ENERGIE OF THE ION-ELECTRON SYSTEM (eV)
  ---------------------------------------------------
  free  energy   TOTEN  =       -78.24305304 eV
  energy  without entropy=      -78.24305304  energy(sigma->0) =      -78.24305304
  in kB      -5.66642    -5.66642    -6.25640    -0.00000     0.00000     0.00000
  external pressure =       -5.86 kB  Pullay stress =        0.00 kB
 VOLUME and BASIS-vectors are now :
 -----------------------------------------------------------------------------
  energy-cutoff  :      600.00
  volume of cell :      113.38
      direct lattice vectors                 reciprocal lattice vectors
    -2.638365618  4.569783300  0.000000000    -0.189511263  0.109414379  0.070890643
     2.638365618  4.569783300  0.000000000     0.189511263  0.109414379 -0.141781285
    -2.638365618 -1.523261100 -4.702078035    -0.000000000  0.000000000 -0.212671928
  length of vectors
     5.276731237  5.276731237  5.602752481     0.230025016  0.260745005  0.212671928

VASP's OUTCAR for CaCrF5, relaxed in r2SCAN+D3(BJ)
  FREE ENERGIE OF THE ION-ELECTRON SYSTEM (eV)
  ---------------------------------------------------
  free  energy   TOTEN  =      -139.66857574 eV
  energy  without entropy=     -139.66857574  energy(sigma->0) =     -139.66857574
 Edisp (eV)   -0.74114
  in kB      -7.81783    -7.10881    -7.11822    -0.00000    -0.00000    -0.17978
  external pressure =       -7.35 kB  Pullay stress =        0.00 kB
 VOLUME and BASIS-vectors are now :
 -----------------------------------------------------------------------------
  energy-cutoff  :      600.00
  volume of cell :      195.84
      direct lattice vectors                 reciprocal lattice vectors
     4.471769834 -3.217274468 -0.003247821     0.111850296 -0.155411049  0.051966899
     4.471769834  3.217274468 -0.003247821     0.111850296  0.155411049  0.051966899
    -3.163326448  0.000000000  6.808545602     0.000106710 -0.000000000  0.146923824
  length of vectors
     5.508864764  5.508864764  7.507524721     0.198402725  0.198402725  0.146923863

VASP's OUTCAR for CaCrF5, relaxed in r2SCAN+D4
  FREE ENERGIE OF THE ION-ELECTRON SYSTEM (eV)
  ---------------------------------------------------
  free  energy   TOTEN  =      -139.65087915 eV
  energy  without entropy=     -139.65087915  energy(sigma->0) =     -139.65087915
  Edisp (eV):   -0.72324
  in kB      -7.89261    -7.11707    -7.11133     0.00000    -0.00000    -0.20468
  external pressure =       -7.37 kB  Pullay stress =        0.00 kB
 VOLUME and BASIS-vectors are now :
 -----------------------------------------------------------------------------
  energy-cutoff  :      600.00
  volume of cell :      195.93
      direct lattice vectors                 reciprocal lattice vectors
     4.472343369 -3.217873248 -0.003470845     0.111838542 -0.155382130  0.051964431
     4.472343369  3.217873248 -0.003470845     0.111838542  0.155382130  0.051964431
    -3.164071054  0.000000000  6.809755909     0.000114005 -0.000000000  0.146901113
  length of vectors
     5.509680163  5.509680163  7.508936088     0.198372800  0.198372800  0.146901157

VASP's OUTCAR for CaCrF5, relaxed in r2SCAN+rVV10
  FREE ENERGIE OF THE ION-ELECTRON SYSTEM (eV)
  ---------------------------------------------------
  free  energy   TOTEN  =      -134.96052032 eV
  energy  without entropy=     -134.96052032  energy(sigma->0) =     -134.96052032
  in kB      -7.77260    -7.87607    -7.90765     0.00000     0.00000    -0.02130
  external pressure =       -7.85 kB  Pullay stress =        0.00 kB
 VOLUME and BASIS-vectors are now :
 -----------------------------------------------------------------------------
  energy-cutoff  :      600.00
  volume of cell :      194.98
      direct lattice vectors                 reciprocal lattice vectors
     4.464769304 -3.212561612  0.002908576     0.111953974 -0.155639038  0.052029552
     4.464769304  3.212561612  0.002908576     0.111953974  0.155639038  0.052029552
    -3.157865963 -0.000000000  6.794900762    -0.000095844  0.000000000  0.147124641
  length of vectors
     5.500429575  5.500429575  7.492849512     0.198656178  0.198656178  0.147124672

VASP's OUTCAR for S (P2/c), relaxed in r2SCAN+D3(BJ)
  FREE ENERGIE OF THE ION-ELECTRON SYSTEM (eV)
  ---------------------------------------------------
  free  energy   TOTEN  =      -259.33507157 eV
  energy  without entropy=     -259.33507157  energy(sigma->0) =     -259.33507157
 Edisp (eV)   -3.56145
  in kB      -0.13637    -0.01017    -0.26588     0.00000     0.00000     0.14082
  external pressure =       -0.14 kB  Pullay stress =        0.00 kB
 VOLUME and BASIS-vectors are now :
 -----------------------------------------------------------------------------
  energy-cutoff  :      600.00
  volume of cell :      821.12
      direct lattice vectors                 reciprocal lattice vectors
    -8.151943565  0.000000000  0.010164660    -0.122604890  0.000000000  0.052324299
    -3.280376895  0.000000000 -7.686490837    -0.000162133 -0.000000000 -0.130029185
     0.000000000-13.097482913  0.000000000    -0.000000000 -0.076350548  0.000000000
  length of vectors
     8.151949902  8.357213289 13.097482913     0.133303381  0.130029286  0.076350548

VASP's OUTCAR for S (P2/c), relaxed in r2SCAN+D4
  FREE ENERGIE OF THE ION-ELECTRON SYSTEM (eV)
  ---------------------------------------------------
  free  energy   TOTEN  =      -258.97143282 eV
  energy  without entropy=     -258.97143282  energy(sigma->0) =     -258.97143282
  Edisp (eV):   -3.15447
  in kB      -0.07663    -0.04476    -0.15617     0.00000     0.00000     0.11707
  external pressure =       -0.09 kB  Pullay stress =        0.00 kB
 VOLUME and BASIS-vectors are now :
 -----------------------------------------------------------------------------
  energy-cutoff  :      600.00
  volume of cell :      831.42
      direct lattice vectors                 reciprocal lattice vectors
    -8.184435625  0.000000000  0.014294164    -0.122092348  0.000000000  0.051981769
    -3.289602329  0.000000000 -7.726464084    -0.000225874 -0.000000000 -0.129329141
     0.000000000-13.137946958  0.000000000    -0.000000000 -0.076115393  0.000000000
  length of vectors
     8.184448107  8.397602677 13.137946958     0.132697573  0.129329338  0.076115393

VASP's OUTCAR for S (P2/c), relaxed in r2SCAN+rVV10
  FREE ENERGIE OF THE ION-ELECTRON SYSTEM (eV)
  ---------------------------------------------------
  free  energy   TOTEN  =      -250.28955830 eV
  energy  without entropy=     -250.28955830  energy(sigma->0) =     -250.28955830
  in kB      -0.28732    -0.34639     0.12782     0.00000     0.00000    -0.26560
  external pressure =       -0.17 kB  Pullay stress =        0.00 kB
 VOLUME and BASIS-vectors are now :
 -----------------------------------------------------------------------------
  energy-cutoff  :      600.00
  volume of cell :      814.42
      direct lattice vectors                 reciprocal lattice vectors
    -8.130223831 -0.000000000  0.004382901    -0.122969383  0.000000000  0.052793624
    -3.285307317 -0.000000000 -7.652291815    -0.000070432 -0.000000000 -0.130649567
     0.000000000-13.087430521  0.000000000     0.000000000 -0.076409193  0.000000000
  length of vectors
     8.130225012  8.327713623 13.087430521     0.133823152  0.130649586  0.076409193

VASP's OUTCAR for S8 gas, relaxed in r2SCAN+D3(BJ)
  FREE ENERGIE OF THE ION-ELECTRON SYSTEM (eV)
  ---------------------------------------------------
  free  energy   TOTEN  =       -63.84154640 eV
  energy  without entropy=      -63.84154640  energy(sigma->0) =      -63.84154640
 Edisp (eV)   -0.18893
  in kB      -0.01851    -0.01968    -0.01920    -0.00172    -0.00007    -0.00109
  external pressure =       -0.02 kB  Pullay stress =        0.00 kB
 VOLUME and BASIS-vectors are now :
 -----------------------------------------------------------------------------
  energy-cutoff  :      600.00
  volume of cell :     3505.40
      direct lattice vectors                 reciprocal lattice vectors
    14.259930000  0.000000000  0.000000000     0.070126571 -0.000000000 -0.000000000
     0.000000000 15.439530000 -0.000000000     0.000000000  0.064768811 -0.000000000
     0.000000000  0.000000000 15.921580000    -0.000000000  0.000000000  0.062807837
  length of vectors
    14.259930000 15.439530000 15.921580000     0.070126571  0.064768811  0.062807837

VASP's OUTCAR for S8 gas, relaxed in r2SCAN+D4
  FREE ENERGIE OF THE ION-ELECTRON SYSTEM (eV)
  ---------------------------------------------------
  free  energy   TOTEN  =       -63.82436663 eV
  energy  without entropy=      -63.82436663  energy(sigma->0) =      -63.82436663
  Edisp (eV):   -0.17174
  in kB      -0.01837    -0.02013    -0.01970    -0.00193     0.00001    -0.00125
  external pressure =       -0.02 kB  Pullay stress =        0.00 kB
 VOLUME and BASIS-vectors are now :
 -----------------------------------------------------------------------------
  energy-cutoff  :      600.00
  volume of cell :     3505.40
      direct lattice vectors                 reciprocal lattice vectors
    14.259930000  0.000000000  0.000000000     0.070126571 -0.000000000 -0.000000000
     0.000000000 15.439530000 -0.000000000     0.000000000  0.064768811 -0.000000000
     0.000000000  0.000000000 15.921580000    -0.000000000  0.000000000  0.062807837
  length of vectors
    14.259930000 15.439530000 15.921580000     0.070126571  0.064768811  0.062807837

VASP's OUTCAR for S8 gas, relaxed in r2SCAN+rVV10
  FREE ENERGIE OF THE ION-ELECTRON SYSTEM (eV)
  ---------------------------------------------------
  free  energy   TOTEN  =       -61.58554130 eV
  energy  without entropy=      -61.58554130  energy(sigma->0) =      -61.58554130
  in kB      -0.01857    -0.02149    -0.01438    -0.00190    -0.00030     0.00097
  external pressure =       -0.02 kB  Pullay stress =        0.00 kB
 VOLUME and BASIS-vectors are now :
 -----------------------------------------------------------------------------
  energy-cutoff  :      600.00
  volume of cell :     3505.40
      direct lattice vectors                 reciprocal lattice vectors
    14.259930000  0.000000000 -0.000000000     0.070126571 -0.000000000 -0.000000000
     0.000000000 15.439530000  0.000000000    -0.000000000  0.064768811 -0.000000000
     0.000000000  0.000000000 15.921580000     0.000000000 -0.000000000  0.062807837
  length of vectors
    14.259930000 15.439530000 15.921580000     0.070126571  0.064768811  0.062807837
